# Ordering by a cluster expansion and Monte Carlo: Er3Bi8Sb

DFT here is VASP in r²SCAN+rVV10.

## The cells

The lattice of Er3Bi8Sb (F2), in its primitive cell (Å, degrees and fractional coordinates), with the shared sites' fillings Sb 0.111, Bi 0.889
Cm; a 4.242, b 10.334, c 16.807, α 98.1, β 97.2, γ 90.0
Sb/Bi 0.471 0.101 0.941
Sb/Bi 0.117 0.493 0.235
Sb/Bi 0.556 0.957 0.113
Er 0.464 0.457 0.927
Er 0.579 0.280 0.158
Sb/Bi 0.385 0.191 0.770
Sb/Bi 0.998 0.712 0.996
Er 0.103 0.792 0.206
Sb/Bi 0.009 0.303 0.018
Sb/Bi 0.119 0.108 0.238
Sb/Bi 0.555 0.591 0.109
Sb/Bi 0.407 0.699 0.814
Er 0.213 0.620 0.425
Sb/Bi 0.889 0.417 0.777
Sb/Bi 0.321 0.528 0.642
Er 0.690 0.095 0.381
Er 0.330 0.889 0.660
Sb/Bi 0.671 0.782 0.342
Sb/Bi 0.239 0.305 0.479
Sb/Bi 0.784 0.695 0.567
Sb/Bi 0.795 0.100 0.590
Sb/Bi 0.905 0.923 0.810
Sb/Bi 0.238 0.941 0.476
Sb/Bi 0.680 0.394 0.359

The last line of VASP's OSZICAR on the fine mesh, in eV for the primitive cell
O1, 24 atoms: 1 F= -.11901025E+04 E0= -.11900914E+04  d E =-.221512E-01
F2-1, 24 atoms: 1 F= -.11900714E+04 E0= -.11900566E+04  d E =-.295994E-01
F2-20, 24 atoms: 1 F= -.11900309E+04 E0= -.11900163E+04  d E =-.292116E-01
O4, 24 atoms: 1 F= -.11900101E+04 E0= -.11899969E+04  d E =-.263749E-01
O5, 24 atoms: 1 F= -.11899518E+04 E0= -.11899388E+04  d E =-.260417E-01
F2-169, 48 atoms: 1 F= -.23799083E+04 E0= -.23798761E+04  d E =-.644872E-01
O7, 24 atoms: 1 F= -.11899437E+04 E0= -.11899273E+04  d E =-.327923E-01
O8, 24 atoms: 1 F= -.11899100E+04 E0= -.11898913E+04  d E =-.374411E-01
O9, 24 atoms: 1 F= -.11898838E+04 E0= -.11898688E+04  d E =-.301091E-01
F2-373, 48 atoms: 1 F= -.23797384E+04 E0= -.23797069E+04  d E =-.629856E-01
O11, 24 atoms: 1 F= -.11898664E+04 E0= -.11898509E+04  d E =-.311164E-01
O12, 24 atoms: 1 F= -.11898394E+04 E0= -.11898285E+04  d E =-.217954E-01
O13, 24 atoms: 1 F= -.11898338E+04 E0= -.11898161E+04  d E =-.353605E-01
O14, 24 atoms: 1 F= -.11898147E+04 E0= -.11898019E+04  d E =-.257429E-01
O15, 24 atoms: 1 F= -.11897682E+04 E0= -.11897552E+04  d E =-.259964E-01
O16, 24 atoms: 1 F= -.11897659E+04 E0= -.11897541E+04  d E =-.235741E-01
O17, 24 atoms: 1 F= -.11897448E+04 E0= -.11897321E+04  d E =-.255102E-01
O18, 24 atoms: 1 F= -.11896158E+04 E0= -.11895999E+04  d E =-.317441E-01
O19, 24 atoms: 1 F= -.11895703E+04 E0= -.11895573E+04  d E =-.260891E-01

Orderings in DFT, in meV per atom from the lowest. Those without an earlier name are named O with their rank
| Ordering | Atoms | Space group | Volume (Å³/atom) | Gap in r²SCAN+rVV10 (eV) | DFT | Predicted with it left out |
| --- | --- | --- | --- | --- | --- | --- |
| O1 | 24 | Cm | 30.73 | 0.000 | 0.00 | 1.27 |
| F2-1 | 24 | Cm | 30.68 | 0.000 | 1.45 | 0.86 |
| F2-20 | 24 | Cm | 30.70 | 0.000 | 3.13 | 2.79 |
| O4 | 24 | Cm | 30.69 | 0.000 | 3.94 | 4.23 |
| O5 | 24 | Cm | 30.70 | 0.000 | 6.36 | 7.26 |
| F2-169 | 48 | P1 | 30.61 | 0.000 | 6.39 | 5.05 |
| O7 | 24 | Cm | 30.66 | 0.000 | 6.84 | 7.38 |
| O8 | 24 | Cm | 30.67 | 0.000 | 8.34 | 6.50 |
| O9 | 24 | Cm | 30.66 | 0.000 | 9.28 | 8.95 |
| F2-373 | 48 | P1 | 30.65 | 0.000 | 9.92 | 10.55 |
| O11 | 24 | Cm | 30.70 | 0.000 | 10.02 | 13.43 |
| O12 | 24 | Cm | 30.74 | 0.000 | 10.96 | 11.81 |
| O13 | 24 | Cm | 30.69 | 0.000 | 11.47 | 11.83 |
| O14 | 24 | Cm | 30.76 | 0.000 | 12.06 | 12.13 |
| O15 | 24 | Cm | 30.71 | 0.000 | 14.01 | 13.62 |
| O16 | 24 | Cm | 30.85 | 0.000 | 14.05 | 13.18 |
| O17 | 24 | Cm | 30.72 | 0.000 | 14.97 | 14.86 |
| O18 | 24 | Cm | 30.73 | 0.000 | 20.48 | 18.89 |
| O19 | 24 | Cm | 30.76 | 0.000 | 22.26 | 21.52 |

## The lowest new orderings as DFT relaxed them

O1: a 4.241, b 10.377, c 17.080, α 98.5, β 97.1, γ 90.0
Bi 0.475 0.105 0.950
Sb 0.120 0.490 0.240
Bi 0.563 0.956 0.126
Er 0.469 0.463 0.938
Er 0.584 0.287 0.167
Bi 0.391 0.193 0.781
Bi 0.005 0.711 0.010
Er 0.111 0.787 0.222
Bi 0.013 0.302 0.025
Bi 0.121 0.105 0.243
Bi 0.560 0.592 0.121
Bi 0.409 0.698 0.819
Er 0.211 0.622 0.423
Bi 0.893 0.414 0.786
Bi 0.323 0.530 0.646
Er 0.695 0.094 0.390
Er 0.333 0.887 0.666
Sb 0.676 0.788 0.351
Bi 0.240 0.309 0.479
Bi 0.786 0.691 0.571
Bi 0.798 0.100 0.597
Bi 0.908 0.917 0.817
Bi 0.243 0.942 0.486
Bi 0.681 0.393 0.362
Energy 0.00 meV per atom.

O4: a 4.238, b 10.381, c 17.063, α 98.5, β 97.1, γ 90.0
Bi 0.474 0.106 0.947
Bi 0.121 0.487 0.241
Bi 0.561 0.950 0.122
Er 0.469 0.463 0.938
Er 0.584 0.279 0.168
Bi 0.390 0.196 0.780
Bi 0.005 0.714 0.010
Er 0.111 0.788 0.222
Bi 0.013 0.301 0.026
Bi 0.121 0.101 0.241
Bi 0.560 0.590 0.121
Bi 0.410 0.702 0.820
Er 0.212 0.618 0.424
Bi 0.894 0.418 0.788
Bi 0.324 0.533 0.648
Er 0.693 0.096 0.387
Er 0.332 0.890 0.664
Sb 0.676 0.787 0.352
Bi 0.238 0.311 0.477
Bi 0.786 0.691 0.571
Bi 0.797 0.103 0.594
Bi 0.907 0.921 0.814
Bi 0.241 0.943 0.483
Sb 0.682 0.392 0.363
Energy 3.94 meV per atom.

O5: a 4.238, b 10.406, c 17.031, α 98.5, β 97.1, γ 90.0
Bi 0.473 0.106 0.947
Sb 0.121 0.493 0.241
Bi 0.563 0.960 0.125
Er 0.468 0.464 0.937
Er 0.584 0.290 0.168
Bi 0.389 0.193 0.778
Bi 0.005 0.712 0.009
Er 0.109 0.789 0.219
Bi 0.012 0.303 0.025
Bi 0.122 0.108 0.243
Bi 0.560 0.593 0.120
Bi 0.410 0.700 0.820
Er 0.215 0.620 0.430
Bi 0.893 0.416 0.786
Bi 0.324 0.529 0.647
Er 0.695 0.097 0.391
Er 0.331 0.878 0.662
Bi 0.676 0.784 0.351
Bi 0.240 0.308 0.480
Sb 0.787 0.685 0.573
Bi 0.798 0.096 0.597
Bi 0.907 0.919 0.814
Bi 0.242 0.941 0.484
Bi 0.682 0.395 0.363
Energy 6.36 meV per atom.

O7: a 4.221, b 10.433, c 17.025, α 98.4, β 97.1, γ 90.0
Bi 0.473 0.109 0.947
Bi 0.121 0.491 0.242
Bi 0.561 0.953 0.122
Er 0.469 0.466 0.938
Er 0.585 0.277 0.170
Bi 0.389 0.196 0.778
Bi 0.005 0.723 0.009
Er 0.110 0.791 0.219
Bi 0.013 0.304 0.027
Sb 0.120 0.099 0.240
Bi 0.560 0.593 0.120
Bi 0.410 0.704 0.820
Er 0.217 0.619 0.434
Bi 0.894 0.420 0.788
Bi 0.325 0.532 0.649
Er 0.691 0.093 0.382
Er 0.330 0.882 0.660
Bi 0.676 0.781 0.352
Bi 0.241 0.302 0.483
Sb 0.787 0.688 0.575
Bi 0.798 0.099 0.595
Bi 0.906 0.923 0.812
Bi 0.241 0.942 0.481
Bi 0.684 0.393 0.368
Energy 6.84 meV per atom.

O8: a 4.213, b 10.443, c 17.058, α 98.6, β 97.1, γ 90.0
Bi 0.473 0.107 0.946
Bi 0.121 0.494 0.241
Bi 0.562 0.961 0.124
Er 0.470 0.458 0.939
Er 0.580 0.287 0.160
Bi 0.389 0.193 0.778
Bi 0.003 0.711 0.007
Er 0.109 0.794 0.217
Sb 0.011 0.299 0.022
Bi 0.121 0.110 0.242
Bi 0.559 0.595 0.119
Bi 0.411 0.701 0.822
Er 0.217 0.620 0.433
Bi 0.894 0.418 0.788
Bi 0.325 0.530 0.650
Er 0.695 0.096 0.390
Er 0.331 0.879 0.661
Bi 0.676 0.783 0.351
Bi 0.241 0.307 0.483
Sb 0.787 0.685 0.575
Bi 0.799 0.097 0.597
Bi 0.906 0.921 0.813
Bi 0.242 0.940 0.483
Bi 0.682 0.392 0.365
Energy 8.34 meV per atom.

O9: a 4.220, b 10.404, c 17.086, α 98.6, β 97.1, γ 90.0
Bi 0.474 0.105 0.948
Bi 0.121 0.490 0.242
Bi 0.561 0.955 0.123
Er 0.470 0.454 0.941
Er 0.582 0.283 0.163
Bi 0.390 0.195 0.780
Bi 0.004 0.710 0.008
Er 0.109 0.790 0.218
Sb 0.012 0.296 0.025
Bi 0.120 0.105 0.241
Bi 0.560 0.591 0.120
Bi 0.411 0.701 0.822
Er 0.214 0.615 0.427
Bi 0.895 0.418 0.790
Bi 0.325 0.534 0.651
Er 0.694 0.099 0.388
Er 0.332 0.891 0.664
Bi 0.675 0.785 0.351
Bi 0.239 0.312 0.478
Bi 0.787 0.691 0.573
Bi 0.798 0.104 0.595
Bi 0.907 0.921 0.814
Bi 0.242 0.943 0.484
Sb 0.681 0.392 0.363
Energy 9.28 meV per atom.

O11: a 4.228, b 10.416, c 17.062, α 98.7, β 97.1, γ 90.0
Bi 0.473 0.104 0.946
Bi 0.120 0.493 0.240
Bi 0.563 0.963 0.126
Er 0.470 0.455 0.939
Er 0.580 0.286 0.160
Bi 0.389 0.193 0.778
Bi 0.003 0.710 0.006
Er 0.108 0.794 0.217
Sb 0.011 0.296 0.022
Bi 0.122 0.110 0.243
Bi 0.559 0.595 0.118
Bi 0.411 0.700 0.822
Er 0.214 0.623 0.429
Bi 0.894 0.416 0.788
Bi 0.325 0.529 0.651
Er 0.697 0.095 0.395
Er 0.331 0.886 0.662
Bi 0.675 0.786 0.351
Bi 0.241 0.312 0.481
Bi 0.787 0.687 0.573
Bi 0.796 0.093 0.592
Bi 0.906 0.920 0.813
Sb 0.242 0.940 0.484
Bi 0.681 0.392 0.363
Energy 10.02 meV per atom.

O12: a 4.250, b 10.362, c 17.087, α 98.7, β 97.1, γ 90.0
Bi 0.474 0.104 0.949
Bi 0.120 0.492 0.239
Bi 0.564 0.961 0.128
Er 0.468 0.463 0.935
Er 0.582 0.284 0.164
Bi 0.390 0.190 0.781
Bi 0.004 0.714 0.007
Er 0.111 0.793 0.223
Bi 0.012 0.303 0.024
Bi 0.123 0.109 0.245
Bi 0.558 0.597 0.117
Bi 0.408 0.692 0.816
Er 0.213 0.625 0.426
Bi 0.892 0.411 0.785
Bi 0.320 0.517 0.640
Er 0.699 0.102 0.398
Er 0.334 0.883 0.668
Sb 0.676 0.792 0.352
Sb 0.237 0.313 0.474
Bi 0.786 0.687 0.572
Bi 0.800 0.097 0.599
Bi 0.909 0.913 0.818
Bi 0.244 0.943 0.488
Bi 0.681 0.397 0.361
Energy 10.96 meV per atom.

O13: a 4.226, b 10.442, c 17.010, α 98.4, β 97.1, γ 90.0
Bi 0.529 0.893 0.057
Bi 0.880 0.506 0.760
Bi 0.438 0.038 0.876
Er 0.530 0.533 0.059
Er 0.418 0.712 0.837
Bi 0.612 0.803 0.225
Bi 0.994 0.291 0.988
Er 0.893 0.210 0.785
Bi 0.989 0.699 0.977
Bi 0.879 0.892 0.758
Sb 0.440 0.406 0.879
Bi 0.589 0.298 0.179
Er 0.784 0.381 0.568
Bi 0.105 0.579 0.211
Bi 0.675 0.471 0.350
Er 0.305 0.905 0.610
Er 0.670 0.123 0.340
Bi 0.325 0.218 0.650
Bi 0.759 0.694 0.518
Sb 0.213 0.316 0.426
Bi 0.202 0.905 0.404
Bi 0.094 0.080 0.188
Bi 0.759 0.061 0.518
Bi 0.318 0.608 0.635
Energy 11.47 meV per atom.

O14: a 4.233, b 10.424, c 17.038, α 98.2, β 97.1, γ 90.0
Bi 0.472 0.111 0.944
Bi 0.119 0.489 0.239
Bi 0.561 0.955 0.122
Er 0.468 0.469 0.935
Er 0.582 0.281 0.164
Bi 0.388 0.207 0.777
Bi 0.004 0.719 0.008
Er 0.110 0.790 0.221
Bi 0.011 0.305 0.023
Bi 0.121 0.103 0.241
Bi 0.559 0.594 0.118
Bi 0.409 0.702 0.819
Er 0.212 0.620 0.425
Sb 0.896 0.420 0.791
Bi 0.325 0.525 0.649
Er 0.694 0.092 0.389
Er 0.332 0.880 0.663
Sb 0.675 0.786 0.351
Bi 0.241 0.305 0.481
Bi 0.786 0.683 0.572
Bi 0.797 0.094 0.595
Bi 0.907 0.920 0.814
Bi 0.242 0.938 0.483
Bi 0.682 0.390 0.364
Energy 12.06 meV per atom.

O15: a 4.239, b 10.396, c 17.031, α 98.2, β 97.1, γ 90.0
Bi 0.474 0.110 0.948
Bi 0.119 0.490 0.239
Bi 0.562 0.957 0.124
Er 0.466 0.474 0.933
Er 0.582 0.283 0.164
Bi 0.389 0.191 0.778
Bi 0.004 0.720 0.008
Er 0.110 0.791 0.221
Bi 0.011 0.308 0.022
Bi 0.121 0.106 0.242
Bi 0.559 0.596 0.117
Sb 0.407 0.695 0.815
Er 0.212 0.623 0.425
Bi 0.891 0.411 0.783
Bi 0.323 0.527 0.646
Er 0.695 0.094 0.390
Er 0.334 0.881 0.668
Sb 0.675 0.789 0.351
Bi 0.241 0.307 0.482
Bi 0.786 0.689 0.572
Bi 0.799 0.096 0.598
Bi 0.910 0.906 0.820
Bi 0.243 0.941 0.486
Bi 0.682 0.393 0.364
Energy 14.01 meV per atom.

O16: a 4.242, b 10.432, c 17.045, α 98.3, β 97.1, γ 90.0
Bi 0.473 0.109 0.946
Bi 0.120 0.489 0.240
Bi 0.563 0.958 0.126
Er 0.469 0.466 0.937
Er 0.583 0.282 0.165
Bi 0.389 0.198 0.778
Bi 0.005 0.716 0.009
Er 0.111 0.789 0.221
Bi 0.012 0.304 0.024
Bi 0.122 0.104 0.244
Bi 0.560 0.594 0.119
Bi 0.410 0.703 0.819
Er 0.213 0.620 0.426
Bi 0.893 0.417 0.787
Bi 0.324 0.531 0.648
Er 0.697 0.094 0.393
Er 0.332 0.891 0.664
Sb 0.676 0.786 0.351
Bi 0.242 0.308 0.483
Bi 0.786 0.690 0.573
Sb 0.795 0.084 0.590
Bi 0.908 0.920 0.815
Bi 0.241 0.936 0.482
Bi 0.683 0.391 0.365
Energy 14.05 meV per atom.

O17: a 4.240, b 10.389, c 17.079, α 98.9, β 97.1, γ 90.0
Bi 0.473 0.102 0.947
Bi 0.119 0.490 0.239
Bi 0.561 0.954 0.122
Er 0.467 0.457 0.934
Er 0.582 0.281 0.164
Sb 0.392 0.192 0.784
Bi 0.003 0.709 0.005
Er 0.110 0.789 0.220
Bi 0.012 0.301 0.024
Bi 0.121 0.104 0.241
Bi 0.558 0.592 0.116
Bi 0.409 0.694 0.818
Er 0.212 0.627 0.424
Bi 0.890 0.400 0.780
Bi 0.321 0.535 0.643
Er 0.694 0.095 0.389
Er 0.335 0.901 0.670
Sb 0.675 0.789 0.349
Bi 0.240 0.310 0.480
Bi 0.786 0.701 0.573
Bi 0.798 0.106 0.596
Bi 0.909 0.913 0.819
Bi 0.243 0.945 0.486
Bi 0.682 0.394 0.363
Energy 14.97 meV per atom.

O18: a 4.220, b 10.405, c 17.109, α 98.4, β 97.1, γ 90.0
Bi 0.474 0.101 0.947
Bi 0.120 0.497 0.240
Sb 0.567 0.973 0.133
Er 0.468 0.463 0.935
Er 0.581 0.287 0.163
Bi 0.389 0.188 0.779
Bi 0.003 0.715 0.006
Er 0.107 0.798 0.214
Bi 0.011 0.301 0.022
Bi 0.123 0.115 0.246
Bi 0.557 0.598 0.115
Bi 0.409 0.697 0.818
Er 0.216 0.620 0.432
Bi 0.893 0.412 0.785
Bi 0.324 0.525 0.647
Er 0.697 0.096 0.394
Er 0.330 0.875 0.661
Bi 0.675 0.784 0.349
Bi 0.241 0.309 0.481
Sb 0.787 0.682 0.573
Bi 0.798 0.094 0.596
Bi 0.906 0.917 0.812
Bi 0.242 0.938 0.483
Bi 0.681 0.394 0.362
Energy 20.48 meV per atom.

O19: a 4.242, b 10.403, c 17.045, α 98.4, β 97.1, γ 90.0
Bi 0.474 0.107 0.947
Bi 0.119 0.488 0.238
Bi 0.562 0.954 0.123
Er 0.467 0.463 0.934
Er 0.582 0.280 0.163
Bi 0.389 0.196 0.779
Bi 0.003 0.714 0.006
Er 0.110 0.788 0.220
Bi 0.011 0.304 0.023
Bi 0.121 0.103 0.242
Bi 0.558 0.592 0.117
Bi 0.408 0.698 0.817
Er 0.212 0.621 0.424
Bi 0.891 0.415 0.781
Sb 0.323 0.541 0.647
Er 0.695 0.093 0.389
Er 0.333 0.889 0.667
Sb 0.675 0.786 0.350
Bi 0.241 0.310 0.482
Bi 0.786 0.691 0.572
Bi 0.798 0.099 0.595
Bi 0.908 0.918 0.816
Bi 0.242 0.941 0.485
Bi 0.682 0.390 0.364
Energy 22.26 meV per atom.

## Every temperature

Canonical Monte Carlo (mchammer), cooling 16 boxes of 12×4×2 cells with 1728 shared sites, for about 222 kept sweeps at each temperature. Energies are from the lowest ordering in DFT, and ± is the standard error over the boxes. Vibrations are left out. The random limit has 21.85 meV per atom (± 1.24 over refits, in its height over the lowest ordering's fitted energy), and an entropy of 0.2616 k per atom, from which the rest is integrated. Its error grows on cooling, and can take it below zero
| T (K) | Energy (meV/atom) | Heat capacity (k per shared site) | Entropy (k/atom) | Free energy (meV/atom) |
| --- | --- | --- | --- | --- |
| 40000 | 21.38 ± 0.02 | 0.000 ± 0.000 | 0.2616 | −880.19 |
| 16000 | 20.44 ± 0.03 | 0.001 ± 0.000 | 0.2611 | −339.53 |
| 9000 | 19.35 ± 0.02 | 0.004 ± 0.000 | 0.2600 | −182.28 |
| 6000 | 18.12 ± 0.03 | 0.009 ± 0.001 | 0.2580 | −115.28 |
| 4000 | 16.34 ± 0.02 | 0.019 ± 0.001 | 0.2537 | −71.11 |
| 3000 | 14.64 ± 0.02 | 0.033 ± 0.001 | 0.2479 | −49.46 |
| 2400 | 13.16 ± 0.02 | 0.046 ± 0.001 | 0.2415 | −36.79 |
| 2000 | 11.71 ± 0.02 | 0.062 ± 0.003 | 0.2338 | −28.58 |
| 1700 | 10.42 ± 0.02 | 0.074 ± 0.003 | 0.2257 | −22.63 |
| 1450 | 9.12 ± 0.02 | 0.080 ± 0.002 | 0.2160 | −17.87 |
| 1200 | 7.65 ± 0.02 | 0.094 ± 0.002 | 0.2030 | −13.34 |
| 1050 | 6.63 ± 0.01 | 0.104 ± 0.004 | 0.1925 | −10.78 |
| 900 | 5.62 ± 0.01 | 0.107 ± 0.004 | 0.1804 | −8.37 |
| 780 | 4.80 ± 0.01 | 0.105 ± 0.002 | 0.1689 | −6.56 |
| 702 | 4.24 ± 0.00 | 0.111 ± 0.002 | 0.1602 | −5.45 |
| 680 | 4.09 ± 0.00 | 0.110 ± 0.002 | 0.1577 | −5.15 |
| 648 | 3.86 ± 0.00 | 0.111 ± 0.002 | 0.1535 | −4.72 |
| 621 | 3.67 ± 0.00 | 0.108 ± 0.002 | 0.1501 | −4.36 |
| 600 | 3.52 ± 0.00 | 0.112 ± 0.001 | 0.1472 | −4.09 |
| 567 | 3.28 ± 0.00 | 0.110 ± 0.002 | 0.1425 | −3.68 |
| 540 | 3.09 ± 0.00 | 0.110 ± 0.001 | 0.1385 | −3.36 |
| 520 | 2.95 ± 0.00 | 0.108 ± 0.002 | 0.1354 | −3.12 |
| 486 | 2.71 ± 0.00 | 0.110 ± 0.002 | 0.1298 | −2.73 |
| 450 | 2.45 ± 0.00 | 0.105 ± 0.002 | 0.1236 | −2.34 |
| 432 | 2.34 ± 0.00 | 0.108 ± 0.002 | 0.1204 | −2.15 |
| 390 | 2.04 ± 0.00 | 0.104 ± 0.002 | 0.1122 | −1.73 |
| 340 | 1.71 ± 0.00 | 0.096 ± 0.003 | 0.1017 | −1.26 |
| 300 | 1.47 ± 0.00 | 0.090 ± 0.003 | 0.0927 | −0.93 |
| 260 | 1.24 ± 0.00 | 0.085 ± 0.003 | 0.0832 | −0.62 |
| 225 | 1.05 ± 0.00 | 0.077 ± 0.003 | 0.0743 | −0.39 |
| 195 | 0.90 ± 0.00 | 0.076 ± 0.003 | 0.0660 | −0.20 |
| 170 | 0.79 ± 0.00 | 0.068 ± 0.003 | 0.0588 | −0.07 |
| 145 | 0.67 ± 0.00 | 0.068 ± 0.003 | 0.0497 | 0.05 |
| 125 | 0.58 ± 0.00 | 0.068 ± 0.003 | 0.0416 | 0.13 |
| 105 | 0.48 ± 0.00 | 0.066 ± 0.004 | 0.0319 | 0.19 |
| 90 | 0.43 ± 0.00 | 0.062 ± 0.006 | 0.0253 | 0.23 |
| 75 | 0.36 ± 0.00 | 0.045 ± 0.005 | 0.0154 | 0.26 |
| 62 | 0.32 ± 0.00 | 0.029 ± 0.005 | 0.0090 | 0.27 |
| 50 | 0.30 ± 0.00 | 0.012 ± 0.002 | 0.0047 | 0.28 |
| 40 | 0.29 ± 0.00 | 0.007 ± 0.002 | 0.0024 | 0.28 |

Order of Sb/Bi in those boxes. α is the Warren–Cowley parameter of a shell, with its number of neighbours: negative where unlike neighbours are commoner than by chance. The strongest wave's share of the occupations' variance, and the correlation beyond a quarter of the box along each axis (a root mean square), are near 0 without long-range order. Both leave out the order that comes from each element's preference for kinds of site, which the next table has, so they are also 0 in a crystal that is fully ordered in that way
| T (K) | α at 3.22 Å (3.33) | α at 4.13 Å (7.78) | α at 4.83 Å (1.11) | α at 5.27 Å (3.56) | Strongest wave | Far along a | Far along b | Far along c |
| --- | --- | --- | --- | --- | --- | --- | --- | --- |
| 40000 | 0.005 | −0.007 | 0.012 | 0.021 | 0.033 | 0.03 | 0.03 | 0.03 |
| 16000 | 0.018 | −0.016 | 0.024 | 0.062 | 0.033 | 0.03 | 0.03 | 0.03 |
| 9000 | 0.031 | −0.024 | 0.031 | 0.112 | 0.033 | 0.03 | 0.03 | 0.03 |
| 6000 | 0.042 | −0.033 | 0.047 | 0.162 | 0.034 | 0.03 | 0.03 | 0.03 |
| 4000 | 0.063 | −0.041 | 0.065 | 0.237 | 0.033 | 0.03 | 0.03 | 0.03 |
| 3000 | 0.082 | −0.045 | 0.077 | 0.302 | 0.034 | 0.03 | 0.03 | 0.03 |
| 2400 | 0.096 | −0.048 | 0.090 | 0.365 | 0.033 | 0.03 | 0.03 | 0.03 |
| 2000 | 0.111 | −0.046 | 0.084 | 0.425 | 0.034 | 0.03 | 0.03 | 0.03 |
| 1700 | 0.126 | −0.040 | 0.084 | 0.481 | 0.034 | 0.03 | 0.03 | 0.03 |
| 1450 | 0.143 | −0.034 | 0.084 | 0.539 | 0.034 | 0.03 | 0.03 | 0.03 |
| 1200 | 0.155 | −0.020 | 0.070 | 0.596 | 0.033 | 0.03 | 0.03 | 0.03 |
| 1050 | 0.168 | −0.010 | 0.050 | 0.641 | 0.032 | 0.03 | 0.03 | 0.03 |
| 900 | 0.177 | −0.001 | 0.034 | 0.683 | 0.032 | 0.03 | 0.03 | 0.03 |
| 780 | 0.182 | 0.018 | 0.011 | 0.717 | 0.030 | 0.03 | 0.03 | 0.03 |
| 702 | 0.184 | 0.029 | −0.004 | 0.738 | 0.029 | 0.03 | 0.03 | 0.03 |
| 680 | 0.184 | 0.034 | −0.009 | 0.744 | 0.029 | 0.03 | 0.03 | 0.03 |
| 648 | 0.185 | 0.041 | −0.017 | 0.754 | 0.028 | 0.03 | 0.03 | 0.03 |
| 621 | 0.184 | 0.046 | −0.023 | 0.761 | 0.028 | 0.03 | 0.03 | 0.03 |
| 600 | 0.184 | 0.051 | −0.028 | 0.767 | 0.027 | 0.03 | 0.03 | 0.03 |
| 567 | 0.183 | 0.058 | −0.038 | 0.776 | 0.027 | 0.03 | 0.03 | 0.03 |
| 540 | 0.182 | 0.067 | −0.045 | 0.782 | 0.026 | 0.03 | 0.03 | 0.03 |
| 520 | 0.182 | 0.072 | −0.049 | 0.788 | 0.026 | 0.03 | 0.03 | 0.03 |
| 486 | 0.179 | 0.082 | −0.061 | 0.797 | 0.025 | 0.03 | 0.03 | 0.03 |
| 450 | 0.175 | 0.096 | −0.072 | 0.806 | 0.024 | 0.02 | 0.02 | 0.03 |
| 432 | 0.173 | 0.103 | −0.078 | 0.810 | 0.024 | 0.02 | 0.03 | 0.03 |
| 390 | 0.166 | 0.123 | −0.095 | 0.821 | 0.023 | 0.02 | 0.02 | 0.03 |
| 340 | 0.156 | 0.148 | −0.118 | 0.835 | 0.022 | 0.02 | 0.02 | 0.02 |
| 300 | 0.145 | 0.174 | −0.139 | 0.845 | 0.021 | 0.02 | 0.02 | 0.02 |
| 260 | 0.132 | 0.202 | −0.166 | 0.856 | 0.019 | 0.02 | 0.02 | 0.02 |
| 225 | 0.116 | 0.231 | −0.198 | 0.868 | 0.018 | 0.02 | 0.02 | 0.02 |
| 195 | 0.099 | 0.260 | −0.232 | 0.881 | 0.017 | 0.02 | 0.02 | 0.02 |
| 170 | 0.084 | 0.286 | −0.262 | 0.891 | 0.015 | 0.02 | 0.02 | 0.02 |
| 145 | 0.064 | 0.318 | −0.309 | 0.909 | 0.013 | 0.01 | 0.02 | 0.02 |
| 125 | 0.047 | 0.342 | −0.351 | 0.926 | 0.011 | 0.01 | 0.01 | 0.01 |
| 105 | 0.029 | 0.368 | −0.399 | 0.946 | 0.008 | 0.01 | 0.01 | 0.01 |
| 90 | 0.017 | 0.383 | −0.432 | 0.960 | 0.006 | 0.01 | 0.01 | 0.01 |
| 75 | 0.003 | 0.402 | −0.474 | 0.979 | 0.003 | 0.00 | 0.00 | 0.00 |
| 62 | −0.005 | 0.412 | −0.497 | 0.990 | 0.001 | 0.00 | 0.00 | 0.00 |
| 50 | −0.009 | 0.418 | −0.510 | 0.996 | 0.000 | 0.00 | 0.00 | 0.00 |
| 40 | −0.011 | 0.420 | −0.515 | 0.998 | 0.000 | 0.00 | 0.00 | 0.00 |

The three sizes side by side, as 6×2×1 / 6×4×2 / 12×4×2 cells, with about 2667 / 650 / 222 kept sweeps at each temperature. A larger box whose energy stays above a smaller one's may have fallen out of equilibrium, and its entropy is then too high
| T (K) | Energy (meV/atom) | Heat capacity (k per shared site) | Strongest wave of Sb/Bi |
| --- | --- | --- | --- |
| 40000 | 21.36 / 21.38 / 21.38 | 0.00 / 0.00 / 0.00 | 0.21 / 0.06 / 0.03 |
| 16000 | 20.51 / 20.49 / 20.44 | 0.00 / 0.00 / 0.00 | 0.21 / 0.06 / 0.03 |
| 9000 | 19.37 / 19.33 / 19.35 | 0.00 / 0.00 / 0.00 | 0.21 / 0.06 / 0.03 |
| 6000 | 18.11 / 18.06 / 18.12 | 0.01 / 0.01 / 0.01 | 0.21 / 0.06 / 0.03 |
| 4000 | 16.29 / 16.35 / 16.34 | 0.02 / 0.02 / 0.02 | 0.21 / 0.06 / 0.03 |
| 3000 | 14.60 / 14.62 / 14.64 | 0.03 / 0.03 / 0.03 | 0.21 / 0.06 / 0.03 |
| 2400 | 13.09 / 13.07 / 13.16 | 0.05 / 0.05 / 0.05 | 0.21 / 0.06 / 0.03 |
| 2000 | 11.70 / 11.73 / 11.71 | 0.06 / 0.06 / 0.06 | 0.20 / 0.06 / 0.03 |
| 1700 | 10.40 / 10.41 / 10.42 | 0.07 / 0.07 / 0.07 | 0.20 / 0.06 / 0.03 |
| 1450 | 9.12 / 9.13 / 9.12 | 0.09 / 0.09 / 0.08 | 0.20 / 0.06 / 0.03 |
| 1200 | 7.61 / 7.63 / 7.65 | 0.10 / 0.10 / 0.09 | 0.19 / 0.06 / 0.03 |
| 1050 | 6.62 / 6.68 / 6.63 | 0.10 / 0.10 / 0.10 | 0.19 / 0.06 / 0.03 |
| 900 | 5.61 / 5.63 / 5.62 | 0.11 / 0.11 / 0.11 | 0.18 / 0.06 / 0.03 |
| 780 | 4.77 / 4.80 / 4.80 | 0.11 / 0.11 / 0.11 | 0.17 / 0.05 / 0.03 |
| 702 | 4.19 / 4.24 / 4.24 | 0.11 / 0.11 / 0.11 | 0.16 / 0.05 / 0.03 |
| 680 | 4.05 / 4.09 / 4.09 | 0.11 / 0.11 / 0.11 | 0.16 / 0.05 / 0.03 |
| 648 | 3.82 / 3.85 / 3.86 | 0.11 / 0.11 / 0.11 | 0.16 / 0.05 / 0.03 |
| 621 | 3.62 / 3.65 / 3.67 | 0.11 / 0.11 / 0.11 | 0.15 / 0.05 / 0.03 |
| 600 | 3.47 / 3.51 / 3.52 | 0.11 / 0.11 / 0.11 | 0.15 / 0.05 / 0.03 |
| 567 | 3.24 / 3.28 / 3.28 | 0.11 / 0.11 / 0.11 | 0.15 / 0.05 / 0.03 |
| 540 | 3.04 / 3.08 / 3.09 | 0.11 / 0.11 / 0.11 | 0.14 / 0.05 / 0.03 |
| 520 | 2.91 / 2.95 / 2.95 | 0.11 / 0.11 / 0.11 | 0.14 / 0.05 / 0.03 |
| 486 | 2.66 / 2.70 / 2.71 | 0.11 / 0.11 / 0.11 | 0.14 / 0.04 / 0.03 |
| 450 | 2.41 / 2.45 / 2.45 | 0.11 / 0.11 / 0.10 | 0.13 / 0.04 / 0.02 |
| 432 | 2.28 / 2.32 / 2.34 | 0.11 / 0.11 / 0.11 | 0.13 / 0.04 / 0.02 |
| 390 | 2.00 / 2.03 / 2.04 | 0.10 / 0.10 / 0.10 | 0.12 / 0.04 / 0.02 |
| 340 | 1.68 / 1.70 / 1.71 | 0.10 / 0.10 / 0.10 | 0.11 / 0.04 / 0.02 |
| 300 | 1.43 / 1.46 / 1.47 | 0.09 / 0.09 / 0.09 | 0.10 / 0.04 / 0.02 |
| 260 | 1.21 / 1.24 / 1.24 | 0.08 / 0.09 / 0.08 | 0.10 / 0.03 / 0.02 |
| 225 | 1.03 / 1.05 / 1.05 | 0.08 / 0.08 / 0.08 | 0.09 / 0.03 / 0.02 |
| 195 | 0.89 / 0.91 / 0.90 | 0.08 / 0.08 / 0.08 | 0.08 / 0.03 / 0.02 |
| 170 | 0.77 / 0.79 / 0.79 | 0.07 / 0.07 / 0.07 | 0.07 / 0.03 / 0.02 |
| 145 | 0.65 / 0.67 / 0.67 | 0.07 / 0.07 / 0.07 | 0.05 / 0.02 / 0.01 |
| 125 | 0.55 / 0.58 / 0.58 | 0.07 / 0.07 / 0.07 | 0.04 / 0.02 / 0.01 |
| 105 | 0.45 / 0.48 / 0.48 | 0.08 / 0.07 / 0.07 | 0.02 / 0.01 / 0.01 |
| 90 | 0.38 / 0.42 / 0.43 | 0.07 / 0.06 / 0.06 | 0.01 / 0.01 / 0.01 |
| 75 | 0.32 / 0.36 / 0.36 | 0.05 / 0.06 / 0.04 | 0.00 / 0.00 / 0.00 |
| 62 | 0.29 / 0.31 / 0.32 | 0.02 / 0.04 / 0.03 | 0.00 / 0.00 / 0.00 |
| 50 | 0.28 / 0.29 / 0.30 | 0.00 / 0.01 / 0.01 | 0.00 / 0.00 / 0.00 |
| 40 | 0.28 / 0.28 / 0.29 | 0.00 / 0.00 / 0.01 | 0.00 / 0.00 / 0.00 |
